# Thermal expansion and heat capacity: TiXeO3, polymorph S1

The nominal charges in TiXeO3 are Ti +4, Xe +2 and O -2.

Thermal expansion and heat capacity of polymorph S1, from harmonic phonons in the learned potential
| T (K) | Heat capacity at a fixed cell (J/(K mol of atoms)) | Vibrational entropy (J/(K mol of atoms)) |
| --- | --- | --- |
| 50 | 8.94 | 10.15 |
| 100 | 12.24 | 17.41 |
| 150 | 14.87 | 22.89 |
| 200 | 16.92 | 27.46 |
| 250 | 18.49 | 31.41 |
| 300 | 19.67 | 34.89 |
| 350 | 20.57 | 37.99 |
| 400 | 21.26 | 40.79 |
| 450 | 21.80 | 43.32 |
| 500 | 22.23 | 45.64 |
| 600 | 22.87 | 49.76 |
| 700 | 23.30 | 53.32 |
| 800 | 23.61 | 56.45 |
| 900 | 23.84 | 59.24 |
| 1000 | 24.02 | 61.77 |

Limits and warnings
Polymorph S1's thermal expansion couldn't be calculated. In the learned potential its stiffness matrix has an eigenvalue of 0.2 GPa, so it doesn't resist every strain and has no expansion to first order.
For these phonons DFT's structure of S1 was relaxed afresh in the learned potential, which changed it by 1.6% in volume and up to 0.34 Å in an atom's place. The phonons are those of the result, which can differ from the search's structure too.
With the force constants interpolated between the supercell's own wave vectors, S1 has imaginary modes down to 0.38i THz, which are left out of any sum that meets them. At q = (0, 1/2, 0) in the conventional cell's reciprocal axes, interpolation gives 0.38i THz, and a supercell that holds that wave vector gives 0.38i THz. So the structure may distort when cold, and values that hang on the lowest modes are unsure.
The potential has no spins, so magnetic order, its heat capacity and its coupling to the lattice are left out.
In S1 87% of the rms force at 100 K isn't harmonic, so its values at that temperature and above are rough.
No separate long-range electric term is added to the phonons, so the splitting of longitudinal from transverse optical modes is missing at Γ and rough near it.
Values above room temperature assume that the phase survives.

Wall time and hardware
The relaxation and the phonons at rest, under strain and at each volume, with their tests, in the learned potential, for S1 (60 atoms in the cell): 208 s on one H100 and 20 CPU cores, both shared with up to five other calculations.
